# A search for the voltage window for S324: MnV3Pd2F21

Its self-consistent runs, the preliminary ones and those for corrections included. Energies and band edges depend on the cutoff and k-points, and different programs and functionals share no zero
| Program | Functional | Cutoff (eV) | Cell | Å³/atom | k-points | Energy (eV) | Pressure (GPa) | Largest force (eV/Å) |
| --- | --- | --- | --- | --- | --- | --- | --- | --- |
| VASP | r2scan+rvv10 (spin) | 500 | V2F8 | 12.833 | 16 | −85.36349 |  | 0.4376 |
| VASP | r2scan+rvv10 (spin) | 600 | V2F8 | 11.940 | 10 | −85.44827 | 0.026 | 0.0085 |
| VASP | r2scan+rvv10 | 500 | V2F8 | 11.940 | 16 | −84.23756 |  | 0.2102 |
| VASP | r2scan+rvv10 (spin) | 500 | V2F8 | 11.940 | 16 | −85.43556 |  | 0.0108 |
| VASP | r2scan+rvv10 (spin) | 500 | V2F8 | 11.940 | 16 | −85.44721 |  | 0.0309 |
| VASP | r2scan+rvv10 (spin) | 500 | V4F16 | 11.940 | 8 | −170.87986 |  | 0.0233 |
| VASP | r2scan+rvv10 (spin) | 500 | V2F8 | 11.940 | 16 | −85.43009 |  | 0.0281 |
| VASP | r2scan+rvv10 (spin) | 500 | V4F16 | 11.940 | 8 | −170.90317 |  | 0.0381 |
| VASP | r2scan+rvv10 (spin) | 500 | V4F16 | 11.940 | 10 | −170.87235 |  | 0.0356 |
| VASP | r2scan+rvv10 (spin) | 500 | V2F8 | 11.940 | 16 | −85.43519 |  | 0.0112 |
| VASP | r2scan+rvv10 (spin) | 600 | V4F16 | 11.940 | 30 | −170.92325 | −0.029 | 0.0387 |
| VASP | r2scan+rvv10 (spin) | 500 | V8F40 | 13.393 | 5 | −380.37592 |  | 0.5050 |
| VASP | r2scan+rvv10 | 600 | V8F40 | 12.939 | 4 | −380.45086 | −0.016 | 0.0165 |
| VASP | r2scan+rvv10 | 600 | V8F40 | 12.939 | 15 | −380.45245 | −0.009 | 0.0163 |
| VASP | r2scan+rvv10 (spin) | 500 | Mn1Pd1F6 | 12.299 | 14 | −71.88464 |  | 0.1300 |
| VASP | r2scan+rvv10 (spin) | 600 | Mn1Pd1F6 | 11.994 | 10 | −71.89966 | 0.097 | 0.0225 |
| VASP | r2scan+rvv10 | 500 | Mn1Pd1F6 | 11.994 | 14 | −68.89370 |  | 0.3507 |
| VASP | r2scan+rvv10 (spin) | 500 | Mn1Pd1F6 | 11.994 | 14 | −71.89232 |  | 0.0286 |
| VASP | r2scan+rvv10 (spin) | 500 | Mn1Pd1F6 | 11.994 | 14 | −71.93676 |  | 0.1493 |
| VASP | r2scan+rvv10 (spin) | 500 | Mn2Pd2F12 | 11.994 | 20 | −143.78137 |  | 0.1260 |
| VASP | r2scan+rvv10 (spin) | 500 | Mn2Pd2F12 | 11.994 | 8 | −143.83858 |  | 0.2831 |
| VASP | r2scan+rvv10 (spin) | 600 | Mn1Pd1F6 | 11.773 | 10 | −71.95448 | 0.011 | 0.0012 |
| VASP | r2scan+rvv10 (spin) | 500 | F6Pd1V1 | 12.704 | 26 | −73.72270 |  | 0.4833 |
| VASP | r2scan+rvv10 (spin) | 600 | F6Pd1V1 | 12.403 | 26 | −73.77065 | −0.057 | 0.0357 |
| VASP | r2scan+rvv10 (spin) | 600 | F6Pd1V1 | 12.403 | 112 | −73.77060 | −0.049 | 0.0356 |
| VASP | r2scan+rvv10 | 500 | F6Pd1V1 | 12.403 | 51 | −72.93121 |  | 0.6882 |
| VASP | r2scan+rvv10 (spin) | 500 | F6Pd1V1 | 12.403 | 51 | −73.75043 |  | 0.0558 |
| VASP | r2scan+rvv10 (spin) | 500 | F6Pd1V1 | 12.403 | 51 | −73.84354 |  | 0.2155 |
| VASP | r2scan+rvv10 (spin) | 500 | F12Pd2V2 | 12.403 | 21 | −147.62153 |  | 0.1901 |
| VASP | r2scan+rvv10 (spin) | 500 | F6Pd1V1 | 12.403 | 42 | −73.74894 |  | 0.0553 |
| VASP | r2scan+rvv10 (spin) | 500 | F12Pd2V2 | 12.403 | 21 | −147.60513 |  | 0.4541 |
| VASP | r2scan+rvv10 (spin) | 500 | F6Pd1V1 | 12.403 | 42 | −73.74843 |  | 0.0556 |
| VASP | r2scan+rvv10 (spin) | 500 | F12Pd2V2 | 12.403 | 21 | −147.67249 |  | 0.2785 |
| VASP | r2scan+rvv10 (spin) | 500 | F6Pd1V1 | 12.403 | 42 | −73.74979 |  | 0.0554 |
| VASP | r2scan+rvv10 (spin) | 500 | F12Pd2V2 | 12.403 | 21 | −147.62374 |  | 0.4512 |
| VASP | r2scan+rvv10 (spin) | 500 | F12Pd2V2 | 12.403 | 21 | −147.71999 |  | 0.1901 |
| VASP | r2scan+rvv10 (spin) | 500 | F12Pd2V2 | 12.403 | 21 | −147.61000 |  | 0.3006 |
| VASP | r2scan+rvv10 (spin) | 600 | F12Pd2V2 | 12.340 | 14 | −147.77179 | 0.011 | 0.0085 |
| VASP | r2scan+rvv10 (spin) | 600 | F12Pd2V2 | 12.341 | 14 | −147.77193 | 0.074 | 0.0046 |
| VASP | r2scan+rvv10 (spin) | 500 | Mn2F6 | 13.668 | 17 | −71.84267 |  | 0.0373 |
| VASP | r2scan+rvv10 (spin) | 600 | Mn2F6 | 12.472 | 24 | −71.87827 | 0.055 | 0.0149 |
| VASP | r2scan+rvv10 (spin) | 600 | Mn2F6 | 12.332 | 17 | −71.90024 | 0.011 | 0.0029 |
| VASP | r2scan+rvv10 (spin) | 600 | Mn2F6 | 12.332 | 68 | −71.89203 | 0.221 | 0.0835 |
| VASP | r2scan+rvv10 (spin) | 500 | Mn2F6 | 12.332 | 44 | −71.58265 |  | 1.0594 |
| VASP | r2scan+rvv10 (spin) | 500 | Mn2F6 | 12.332 | 44 | −71.88022 |  | 0.0895 |
| VASP | r2scan+rvv10 (spin) | 500 | Mn4F12 | 12.332 | 26 | −143.61540 |  | 0.4306 |
| VASP | r2scan+rvv10 (spin) | 500 | Mn4F12 | 12.332 | 26 | −143.24481 |  | 0.8946 |
| VASP | r2scan+rvv10 (spin) | 500 | Mn4F12 | 12.332 | 25 | −143.51254 |  | 0.5031 |
| VASP | r2scan+rvv10 (spin) | 500 | Mn2F6 | 12.332 | 46 | −71.88495 |  | 0.0580 |
| VASP | r2scan+rvv10 (spin) | 500 | Mn4F12 | 12.332 | 25 | −143.52098 |  | 0.5416 |
| VASP | r2scan+rvv10 (spin) | 500 | Mn2F6 | 12.332 | 46 | −71.88103 |  | 0.0619 |
| VASP | r2scan+rvv10 (spin) | 600 | Mn2F6 | 11.701 | 17 | −71.80451 | 0.014 | 0.0037 |
| VASP | r2scan+rvv10 (spin) | 600 | Mn2F6 | 12.332 | 150 | −71.89340 | 0.238 | 0.0372 |
| VASP | r2scan+rvv10 (spin) | 500 | Li2V2F12 | 11.984 | 11 | −122.51752 |  | 0.3102 |
| VASP | r2scan+rvv10 | 600 | Li2V2F12 | 11.590 | 10 | −122.62751 | −0.029 | 0.0026 |
| VASP | r2scan+rvv10 | 600 | Li2V2F12 | 11.590 | 35 | −122.62800 | −0.014 | 0.0027 |
| VASP | r2scan+rvv10 (spin) | 500 | Li2V1F6 | 9.759 | 14 | −69.76553 |  | 0.3040 |
| VASP | r2scan+rvv10 (spin) | 600 | Li2V1F6 | 9.668 | 14 | −69.69979 | −0.038 | 0.0042 |
| VASP | r2scan+rvv10 (spin) | 600 | Li2V1F6 | 9.665 | 18 | −69.69955 | 0.012 | 0.0024 |
| VASP | r2scan+rvv10 | 500 | Li2V1F6 | 9.665 | 24 | −69.19486 |  | 0.0559 |
| VASP | r2scan+rvv10 (spin) | 500 | Li2V1F6 | 9.665 | 24 | −69.77542 |  | 0.1924 |
| VASP | r2scan+rvv10 (spin) | 500 | Li4V2F12 | 9.665 | 34 | −139.69836 |  | 0.3247 |
| VASP | r2scan+rvv10 (spin) | 500 | Li2V1F6 | 9.665 | 33 | −69.68731 |  | 0.0092 |
| VASP | r2scan+rvv10 (spin) | 500 | Li4V2F12 | 9.665 | 12 | −139.50723 |  | 0.2057 |
| VASP | r2scan+rvv10 (spin) | 500 | Li4V2F12 | 9.665 | 40 | −139.70603 |  | 0.3214 |
| VASP | r2scan+rvv10 (spin) | 500 | Li2V1F6 | 9.664 | 39 | −69.85965 |  | 0.2166 |
| VASP | r2scan+rvv10 (spin) | 500 | Li2V1F6 | 9.665 | 19 | −69.68743 |  | 0.0085 |
| VASP | r2scan+rvv10 (spin) | 500 | Li2V1F6 | 9.664 | 39 | −69.86974 |  | 0.1364 |
| VASP | r2scan+rvv10 (spin) | 500 | Li4V2F12 | 9.664 | 34 | −139.71119 |  | 0.2062 |
| VASP | r2scan+rvv10 (spin) | 500 | Li4V2F12 | 9.664 | 34 | −139.73414 |  | 0.1341 |
| VASP | r2scan+rvv10 (spin) | 600 | Li4V2F12 | 9.699 | 15 | −139.77791 | 0.056 | 0.0143 |
| VASP | r2scan+rvv10 (spin) | 500 | Pd4F8 | 12.237 | 6 | −123.52368 |  | 0.0833 |
| VASP | r2scan+rvv10 (spin) | 600 | Pd4F8 | 12.585 | 6 | −123.60507 | −0.182 | 0.0032 |
| VASP | r2scan+rvv10 (spin) | 600 | Pd4F8 | 12.585 | 15 | −123.60428 | −0.193 | 0.0033 |
| VASP | r2scan+rvv10 | 500 | Pd4F8 | 12.585 | 8 | −121.73402 |  | 0.0617 |
| VASP | r2scan+rvv10 (spin) | 500 | Pd4F8 | 12.585 | 8 | −123.59617 |  | 0.0130 |
| VASP | r2scan+rvv10 (spin) | 500 | Pd4F8 | 12.585 | 16 | −123.94639 |  | 0.0935 |
| VASP | r2scan+rvv10 (spin) | 500 | Pd8F16 | 12.585 | 6 | −247.70605 |  | 0.1179 |
| VASP | r2scan+rvv10 (spin) | 600 | Pd4F8 | 12.585 | 35 | −123.95262 | −1.188 | 0.0911 |
